# Optical properties: Be6Si2SeCl24, polymorph S10

The nominal charges in Be6Si2SeCl24 are Be +2, Si +4, Se +4 and Cl -1.

Optical properties of Be6Si2SeCl24 in polymorph S10
Structure: S10 (P1), 33 atoms
Method: independent electrons in r²SCAN+rVV10, shifted by 0.82 eV to HSE06's gap
Left out: excitons, local fields (not in the ±; a field response has them), transitions that need a phonon, spin–orbit coupling in the spectrum, bands over 24 eV up


VASP, static dielectric tensor before the shift
     E(ev)        X           Y           Z          XY          YZ          ZX
    0.000000    3.260453    3.146016    3.231341    0.124375   -0.010615   -0.087202

VASP, HSE06's levels at the band edges (eV)
 k-point     3 :       0.0000    0.5000    0.0000
  band No.  band energies     occupation
     96      -0.7520      2.00000
     97      -0.2016      2.00000
     98       3.5586      0.00000
     99       3.8696      0.00000
 k-point    10 :       0.5000    0.0000    0.5000
  band No.  band energies     occupation
     96      -0.6709      2.00000
     97      -0.2568      2.00000
     98       3.5134      0.00000
     99       3.8006      0.00000

Direct transitions in r²SCAN+rVV10, with oscillator strengths f along x, y, z
lowest: 2.945 eV at (0, 0.333, 0.5), (Cl p 86%) → (Se p 48% and Cl p 39%), f = 0.0239, 0.0167, 0.0056
lowest with f ≥ 0.05: 3.194 eV at (0.5, 0, 0.5), (Cl p 99%) → (Se p 50% and Cl p 38%), f = 0.0848, 0.0248, 0.0267

First and highest prominent peaks of the mean ε₂ below 14 eV
4.12 eV: 0.59, Cl p → Se p 50% and Cl p → Cl p 34%
10.96 eV: 5.40, Cl p → Be p 26% and Cl p → Cl p 24%
11.98 eV: 6.65, Cl p → Be p 33% and Cl p → Cl p 26%

Highest prominent peak of the loss function below 25 eV
24.2 eV: 3.12
the last 2 eV aren't reliable (no local fields, and the bands are running out)

Colour of daylight after 10 µm (CIELAB)
after the shift: L* 100, a* 0, b* 0
with no shift: L* 100, a* -2, b* 3

Values (± is the change between k-meshes, and at least the last digit)
Gap in r²SCAN+rVV10 (eV): 2.90
Gap in HSE06 (eV): 3.71 ± 0.01
Least direct gap after the shift (eV): 3.76 ± 0.01
Gap in HSE06 with r²SCAN's spin–orbit change (eV): 3.69 ± 0.01
Mean electronic permittivity after the shift: 3.03 ± 0.01
Most that the missing bands could add to it, by the sum rule: 0.08
Mean permittivity with no shift: 3.21
Mean index at 589 nm: 1.774 ± 0.001
Birefringence at 589 nm without local fields: 0.095 ± 0.012
Abbe number: 30 ± 1
Energy at which absorption first reaches 1 per µm (eV): 3.76 ± 0.01
Absorption 0.5 eV above the least direct gap (1/µm): 1.2 ± 0.5
Exciton's radius in the hydrogen model (Å): 0.2 (under the model's least radius, 8; binding: no value)
Ideal solar efficiency of a 500 nm film (%): 0.2 ± 0.1
Solar limit of a perfect absorber with the same gap (%): 0.5 ± 0.1

Wall time and hardware
Rough PBE steps, only to start the orbitals (for the spectrum), in VASP at 600 eV, 33 atoms of S10 (P1), 8 k-points, 128 bands: 62 s on 16 CPU cores (AMD EPYC)
r²SCAN+rVV10, self-consistent (for the spectrum), in VASP at 600 eV, 33 atoms of S10 (P1), 8 k-points, 128 bands: 151 s on 16 CPU cores (AMD EPYC)
r²SCAN+rVV10, dielectric function at the held density (for the spectrum), in VASP at 600 eV, 33 atoms of S10 (P1), 6 k-points, 336 bands: 211 s on 16 CPU cores (AMD EPYC)
r²SCAN+rVV10, dielectric function at the held density (for the spectrum), in VASP at 600 eV, 33 atoms of S10 (P1), 16 k-points, 336 bands: 625 s on 16 CPU cores (AMD EPYC)
r²SCAN+rVV10, dipoles at single k-points at the held density (for the spectrum), in VASP at 600 eV, 33 atoms of S10 (P1), 3 k-points, 144 bands: 91 s on 16 CPU cores (AMD EPYC)
Rough PBE steps, only to start the orbitals (for HSE06's gap), in VASP at 500 eV, 33 atoms of S10 (P1), 8 k-points, 128 bands: 60 s on 16 CPU cores (AMD EPYC)
r²SCAN, self-consistent (for HSE06's gap), in VASP at 500 eV, 33 atoms of S10 (P1), 8 k-points, 128 bands: 80 s on 16 CPU cores (AMD EPYC)
r²SCAN, continued with the band edges' points (for HSE06's gap), in VASP at 500 eV, 33 atoms of S10 (P1), 10 k-points, 128 bands: 145 s on 16 CPU cores (AMD EPYC)
HSE06, self-consistent from converged r²SCAN orbitals (for HSE06's gap), in VASP at 500 eV, 33 atoms of S10 (P1), 10 k-points, 104 bands: 1523 s on 16 CPU cores (AMD EPYC)
Rough PBE steps, only to start the orbitals (for the error bar of HSE06's gap), in VASP at 500 eV, 33 atoms of S10 (P1), 4 k-points, 127 bands: 23 s on 16 CPU cores (AMD EPYC)
r²SCAN, self-consistent (for the error bar of HSE06's gap), in VASP at 500 eV, 33 atoms of S10 (P1), 4 k-points, 127 bands: 48 s on 16 CPU cores (AMD EPYC)
r²SCAN, continued with the band edges' points (for the error bar of HSE06's gap), in VASP at 500 eV, 33 atoms of S10 (P1), 6 k-points, 128 bands: 95 s on 16 CPU cores (AMD EPYC)
HSE06, self-consistent from converged r²SCAN orbitals (for the error bar of HSE06's gap), in VASP at 500 eV, 33 atoms of S10 (P1), 6 k-points, 104 bands: 342 s on 16 CPU cores (AMD EPYC)
Rough PBE steps, only to start the orbitals (for the spin–orbit change), in VASP at 500 eV, 33 atoms of S10 (P1), 4 k-points, 127 bands: 47 s on 16 CPU cores (Intel(R) Xeon(R) Processor)
r²SCAN, self-consistent (for the spin–orbit change), in VASP at 500 eV, 33 atoms of S10 (P1), 4 k-points, 127 bands: 69 s on 16 CPU cores (Intel(R) Xeon(R) Processor)
r²SCAN, continued with the band edges' points (for the spin–orbit change), in VASP at 500 eV, 33 atoms of S10 (P1), 6 k-points, 128 bands: 104 s on 16 CPU cores (Intel(R) Xeon(R) Processor)
Rough PBE steps, only to start the orbitals of spinors (for the spin–orbit change), in VASP at 500 eV, 33 atoms of S10 (P1), 4 k-points, 254 bands: 111 s on 16 CPU cores (Intel(R) Xeon(R) Processor)
r²SCAN with spin–orbit coupling, self-consistent (for the spin–orbit change), in VASP at 500 eV, 33 atoms of S10 (P1), 4 k-points, 254 bands: 358 s on 16 CPU cores (Intel(R) Xeon(R) Processor)
r²SCAN with spin–orbit coupling, continued with the band edges' points (for the spin–orbit change), in VASP at 500 eV, 33 atoms of S10 (P1), 6 k-points, 254 bands: 462 s on 16 CPU cores (Intel(R) Xeon(R) Processor)

Further known sources of error: the limited number of empty bands.
